# A search for the easiest sulfiding for F3-1: Ru5W3O20

Its self-consistent runs, the preliminary ones and those for corrections included. Energies and band edges depend on the cutoff and k-points, and different programs and functionals share no zero
| Program | Functional | Cutoff (eV) | Cell | Å³/atom | k-points | Energy (eV) | Pressure (GPa) | Largest force (eV/Å) |
| --- | --- | --- | --- | --- | --- | --- | --- | --- |
| VASP | r2scan+rvv10 (spin) | 500 | Ru4O10 | 10.544 | 13 | −171.80389 |  | 0.5710 |
| VASP | r2scan+rvv10 | 600 | Ru4O10 | 10.347 | 18 | −171.86504 | 0.039 | 0.0217 |
| VASP | r2scan+rvv10 (spin) | 500 | Ru4O10 | 10.347 | 31 | −171.81022 |  | 0.0680 |
| VASP | r2scan+rvv10 | 500 | Ru4O10 | 10.347 | 31 | −171.80957 |  | 0.0681 |
| VASP | r2scan+rvv10 (spin) | 500 | Ru4O10 | 10.347 | 31 | −172.20051 |  | 0.1795 |
| VASP | r2scan+rvv10 (spin) | 500 | Ru4O10 | 10.347 | 31 | −171.80950 |  | 0.0686 |
| VASP | r2scan+rvv10 (spin) | 500 | Ru4O10 | 10.347 | 31 | −171.90402 |  | 0.4392 |
| VASP | r2scan+rvv10 (spin) | 500 | Ru8O20 | 10.347 | 18 | −343.92293 |  | 0.3123 |
| VASP | r2scan+rvv10 (spin) | 600 | Ru4O10 | 10.450 | 18 | −172.28283 | 0.110 | 0.0060 |
| VASP | r2scan+rvv10 (spin) | 600 | Ru4O10 | 10.450 | 104 | −172.28425 | 0.040 | 0.0164 |
| VASP | r2scan+rvv10 (spin) | 500 | Ru2O4 | 10.396 | 15 | −80.16348 |  | 0.1386 |
| VASP | r2scan+rvv10 | 600 | Ru2O4 | 10.327 | 24 | −80.19025 | −0.016 | 0.0177 |
| VASP | r2scan+rvv10 (spin) | 500 | Ru2O4 | 10.327 | 33 | −80.16431 |  | 0.0301 |
| VASP | r2scan+rvv10 | 500 | Ru2O4 | 10.327 | 33 | −80.16432 |  | 0.0307 |
| VASP | r2scan+rvv10 (spin) | 500 | Ru2O4 | 10.327 | 33 | −80.23112 |  | 0.1119 |
| VASP | r2scan+rvv10 (spin) | 500 | Ru4O8 | 10.327 | 18 | −160.34612 |  | 0.3556 |
| VASP | r2scan+rvv10 (spin) | 500 | Ru4O8 | 10.327 | 32 | −160.32042 |  | 0.1980 |
| VASP | r2scan+rvv10 (spin) | 500 | Ru4O8 | 10.327 | 17 | −160.34830 |  | 0.3839 |
| VASP | r2scan+rvv10 (spin) | 600 | Ru4O8 | 10.333 | 13 | −160.41010 | 0.024 | 0.0029 |
| VASP | r2scan+rvv10 (spin) | 600 | Ru4O8 | 10.324 | 13 | −160.40806 | −0.024 | 0.0008 |
| VASP | r2scan+rvv10 (spin) | 600 | Ru2O4 | 10.422 | 24 | −80.24957 | 0.023 | 0.0257 |
| VASP | r2scan+rvv10 (spin) | 600 | Ru2O4 | 10.422 | 84 | −80.25477 | −0.007 | 0.0274 |
| VASP | r2scan+rvv10 (spin) | 500 | W8O24 | 13.453 | 10 | −637.95511 |  | 0.4422 |
| VASP | r2scan+rvv10 | 600 | W8O24 | 12.763 | 6 | −638.16627 | −0.045 | 0.0142 |
| VASP | r2scan+rvv10 | 600 | W8O24 | 12.763 | 26 | −638.22360 | −0.052 | 0.0675 |
| VASP | r2scan+rvv10 | 600 | S1H2 | 650.000 | 1 | −14.82476 | −0.001 | 0.0001 |
| VASP | r2scan+rvv10 | 600 | O1H2 | 650.000 | 1 | −15.06425 | −0.002 | 0.0013 |
| VASP | r2scan+rvv10 | 600 | O1H2 | 650.000 | 1 | −15.06426 | −0.002 | 0.0012 |
| VASP | r2scan+rvv10 (spin) | 500 | Ru4S8 | 14.992 | 6 | −170.88423 |  | 0.0162 |
| VASP | r2scan+rvv10 | 600 | Ru4S8 | 14.782 | 6 | −170.96520 | −0.005 | 0.0021 |
| VASP | r2scan+rvv10 | 600 | Ru4S8 | 14.782 | 15 | −170.97122 | −0.030 | 0.0018 |
| VASP | r2scan+rvv10 | 600 | Ru4S8 | 14.782 | 12 | −170.97132 | −0.029 | 0.0019 |
| VASP | r2scan+rvv10 (spin) | 500 | Ru2S2O10 | 12.008 | 12 | −140.30218 |  | 0.3306 |
| VASP | r2scan+rvv10 (spin) | 600 | Ru2S2O10 | 11.747 | 17 | −140.55885 | −0.012 | 0.0030 |
| VASP | r2scan+rvv10 (spin) | 600 | Ru2S2O10 | 11.744 | 17 | −140.55887 | 0.006 | 0.0025 |
| VASP | r2scan+rvv10 | 600 | Ru2S2O10 | 11.747 | 44 | −140.38528 | 0.194 | 0.1140 |
| VASP | r2scan+rvv10 (spin) | 500 | Ru2S2O10 | 11.747 | 33 | −140.30006 |  | 0.1870 |
| VASP | r2scan+rvv10 | 500 | Ru2S2O10 | 11.747 | 33 | −140.21315 |  | 0.1902 |
| VASP | r2scan+rvv10 (spin) | 500 | Ru2S2O10 | 11.747 | 33 | −140.46360 |  | 0.4385 |
| VASP | r2scan+rvv10 (spin) | 500 | Ru4S4O20 | 11.747 | 20 | −280.65976 |  | 0.1257 |
| VASP | r2scan+rvv10 | 500 | Ru2S2O10 | 11.747 | 32 | −140.29713 |  | 0.1366 |
| VASP | r2scan+rvv10 (spin) | 500 | Ru4S4O20 | 11.747 | 26 | −280.95257 |  | 0.4016 |
| VASP | r2scan+rvv10 | 500 | Ru2S2O10 | 11.747 | 33 | −140.29704 |  | 0.1363 |
| VASP | r2scan+rvv10 (spin) | 500 | Ru4S4O20 | 11.747 | 20 | −280.96371 |  | 0.3985 |
| VASP | r2scan+rvv10 (spin) | 600 | Ru2S2O10 | 11.747 | 12 | −140.56472 | 0.011 | 0.0283 |
| VASP | r2scan+rvv10 (spin) | 600 | Ru4S4O20 | 11.747 | 28 | −281.09097 | 0.852 | 0.3985 |
| VASP | r2scan+rvv10 (spin) | 600 | Ru4S4O20 | 11.751 | 28 | −281.13631 | 0.019 | 0.0272 |
